# Phonons of S7 in DFT: Zn4HI7

Calculated with VASP (r²SCAN+rVV10) and phonopy.

## The displacements

| Run | Atom | Displacement (Å) | Energy above the undisplaced cell (meV) | Restoring force over displacement (eV/Å²) | Electronic steps |
| --- | --- | --- | --- | --- | --- |
| 1 | H 1 | 0.0134 0.0149 0.0000 | 0.98 | 4.476 | 15 |
| 2 | H 1 | −0.0134 0.0149 −0.0000 | 0.73 | 4.410 | 20 |
| 3 | H 1 | −0.0046 0.0000 0.0195 | 1.00 | 5.753 | 20 |
| 4 | Zn 7 | 0.0134 0.0149 0.0000 | 1.57 | 7.005 | 29 |
| 5 | Zn 7 | −0.0134 0.0149 −0.0000 | 1.05 | 5.050 | 17 |
| 6 | Zn 7 | −0.0046 0.0000 0.0195 | 1.31 | 5.888 | 21 |
| 7 | Zn 10 | 0.0134 0.0149 0.0000 | 1.13 | 5.138 | 18 |
| 8 | Zn 10 | −0.0134 0.0149 −0.0000 | 1.06 | 4.379 | 24 |
| 9 | Zn 10 | −0.0046 0.0000 0.0195 | 1.04 | 6.094 | 25 |
| 10 | Zn 13 | 0.0134 0.0149 0.0000 | 1.16 | 6.931 | 36 |
| 11 | Zn 13 | −0.0134 0.0149 −0.0000 | 0.85 | 5.186 | 16 |
| 12 | Zn 13 | −0.0046 0.0000 0.0195 | 1.45 | 7.238 | 13 |
| 13 | Zn 16 | 0.0134 0.0149 0.0000 | 0.86 | 4.291 | 37 |
| 14 | Zn 16 | −0.0134 0.0149 −0.0000 | 0.73 | 5.242 | 41 |
| 15 | Zn 16 | −0.0046 0.0000 0.0195 | 1.29 | 5.896 | 17 |
| 16 | I 31 | 0.0134 0.0149 0.0000 | 0.30 | 3.228 | 16 |
| 17 | I 31 | −0.0134 0.0149 −0.0000 | 1.05 | 5.469 | 16 |
| 18 | I 31 | −0.0046 0.0000 0.0195 | 0.45 | 4.245 | 14 |
| 19 | I 34 | 0.0134 0.0149 0.0000 | 1.75 | 4.768 | 15 |
| 20 | I 34 | −0.0134 0.0149 −0.0000 | 0.29 | 4.664 | 16 |
| 21 | I 34 | −0.0046 0.0000 0.0195 | 0.32 | 2.655 | 17 |
| 22 | I 37 | 0.0134 0.0149 0.0000 | 1.14 | 5.052 | 16 |
| 23 | I 37 | −0.0134 0.0149 −0.0000 | 0.74 | 3.112 | 28 |
| 24 | I 37 | −0.0046 0.0000 0.0195 | 0.25 | 4.543 | 26 |
| 25 | I 40 | 0.0134 0.0149 0.0000 | 0.36 | 1.816 | 16 |
| 26 | I 40 | −0.0134 0.0149 −0.0000 | 1.03 | 6.263 | 15 |
| 27 | I 40 | −0.0046 0.0000 0.0195 | 1.51 | 4.530 | 40 |
| 28 | I 43 | 0.0134 0.0149 0.0000 | 0.46 | 3.045 | 16 |
| 29 | I 43 | −0.0134 0.0149 −0.0000 | 1.44 | 4.814 | 16 |
| 30 | I 43 | −0.0046 0.0000 0.0195 | 2.42 | 5.195 | 16 |
| 31 | I 46 | 0.0134 0.0149 0.0000 | 0.96 | 3.167 | 29 |
| 32 | I 46 | −0.0134 0.0149 −0.0000 | 0.30 | 4.659 | 15 |
| 33 | I 46 | −0.0046 0.0000 0.0195 | 1.98 | 4.446 | 28 |
| 34 | I 52 | 0.0134 0.0149 0.0000 | 0.44 | 1.745 | 41 |
| 35 | I 52 | −0.0134 0.0149 −0.0000 | 1.45 | 6.734 | 16 |
| 36 | I 52 | −0.0046 0.0000 0.0195 | 0.24 | 4.490 | 15 |
| 37 | H 1 | −0.0134 −0.0149 −0.0000 | 0.80 | 4.287 | 16 |
| 38 | H 1 | 0.0134 −0.0149 0.0000 | 1.08 | 4.618 | 16 |
| 39 | H 1 | 0.0046 0.0000 −0.0195 | 1.36 | 5.855 | 16 |
| 40 | Zn 7 | −0.0134 −0.0149 −0.0000 | 0.46 | 6.532 | 26 |
| 41 | Zn 7 | 0.0134 −0.0149 0.0000 | 0.95 | 4.659 | 15 |
| 42 | Zn 7 | 0.0046 0.0000 −0.0195 | 1.19 | 6.723 | 22 |
| 43 | Zn 10 | −0.0134 −0.0149 −0.0000 | 0.68 | 4.987 | 14 |
| 44 | Zn 10 | 0.0134 −0.0149 0.0000 | 0.78 | 4.566 | 16 |
| 45 | Zn 10 | 0.0046 0.0000 −0.0195 | 1.53 | 6.756 | 17 |
| 46 | Zn 13 | −0.0134 −0.0149 −0.0000 | 1.49 | 6.140 | 26 |
| 47 | Zn 13 | 0.0134 −0.0149 0.0000 | 1.20 | 4.656 | 28 |
| 48 | Zn 13 | 0.0046 0.0000 −0.0195 | 1.31 | 6.909 | 19 |
| 49 | Zn 16 | −0.0134 −0.0149 −0.0000 | 0.88 | 4.232 | 15 |
| 50 | Zn 16 | 0.0134 −0.0149 0.0000 | 1.33 | 4.851 | 40 |
| 51 | Zn 16 | 0.0046 0.0000 −0.0195 | 1.30 | 6.711 | 19 |
| 52 | I 31 | −0.0134 −0.0149 −0.0000 | 0.98 | 3.280 | 16 |
| 53 | I 31 | 0.0134 −0.0149 0.0000 | 1.11 | 5.180 | 16 |
| 54 | I 31 | 0.0046 0.0000 −0.0195 | 1.29 | 4.351 | 15 |
| 55 | I 34 | −0.0134 −0.0149 −0.0000 | 0.14 | 4.489 | 16 |
| 56 | I 34 | 0.0134 −0.0149 0.0000 | 1.65 | 4.950 | 15 |
| 57 | I 34 | 0.0046 0.0000 −0.0195 | 0.80 | 2.694 | 34 |
| 58 | I 37 | −0.0134 −0.0149 −0.0000 | 0.98 | 5.375 | 17 |
| 59 | I 37 | 0.0134 −0.0149 0.0000 | 0.51 | 3.125 | 16 |
| 60 | I 37 | 0.0046 0.0000 −0.0195 | 1.42 | 4.543 | 14 |
| 61 | I 40 | −0.0134 −0.0149 −0.0000 | 0.39 | 1.789 | 22 |
| 62 | I 40 | 0.0134 −0.0149 0.0000 | 1.58 | 6.586 | 16 |
| 63 | I 40 | 0.0046 0.0000 −0.0195 | 0.29 | 4.473 | 40 |
| 64 | I 43 | −0.0134 −0.0149 −0.0000 | 0.81 | 3.092 | 15 |
| 65 | I 43 | 0.0134 −0.0149 0.0000 | 0.36 | 4.551 | 25 |
| 66 | I 43 | 0.0046 0.0000 −0.0195 | −0.37 | 4.982 | 17 |
| 67 | I 46 | −0.0134 −0.0149 −0.0000 | 0.22 | 3.108 | 15 |
| 68 | I 46 | 0.0134 −0.0149 0.0000 | 1.64 | 4.972 | 16 |
| 69 | I 46 | 0.0046 0.0000 −0.0195 | −0.26 | 4.382 | 36 |
| 70 | I 52 | −0.0134 −0.0149 −0.0000 | 0.32 | 1.770 | 25 |
| 71 | I 52 | 0.0134 −0.0149 0.0000 | 1.18 | 6.439 | 15 |
| 72 | I 52 | 0.0046 0.0000 −0.0195 | 1.59 | 4.582 | 15 |

## The run that the report quotes

```
DAV:   7    -0.128793569091E+04    0.52828E-03   -0.10683E-02   984   0.224E+00    0.427E-01
DAV:   8    -0.128793565556E+04    0.35348E-04   -0.22437E-03  1176   0.597E-01    0.257E-01
DAV:   9    -0.128793540587E+04    0.24969E-03   -0.79842E-04  1096   0.732E-01    0.152E-01
DAV:  10    -0.128793531419E+04    0.91673E-04   -0.84767E-04  1160   0.797E-01    0.107E-01
DAV:  11    -0.128793536144E+04   -0.47244E-04   -0.70909E-04  1152   0.128E-01    0.997E-02
DAV:  12    -0.128793536959E+04   -0.81475E-05   -0.16955E-05   664   0.257E-02    0.101E-01
DAV:  13    -0.128793537023E+04   -0.64546E-06   -0.18436E-06   480   0.290E-02
   1 F= -.12879354E+04 E0= -.12879354E+04  d E =-.675630E-18
```

```
  FREE ENERGIE OF THE ION-ELECTRON SYSTEM (eV)
  ---------------------------------------------------
  free  energy   TOTEN  =     -1287.93537023 eV

  energy  without entropy=    -1287.93537023  energy(sigma->0) =    -1287.93537023
 POSITION                                       TOTAL-FORCE (eV/Angst)
 -----------------------------------------------------------------------------------
     -3.68323      7.01692      2.57799        -0.010041      0.001400      0.006559
      3.32710      9.61279      2.59028        -0.011540     -0.000597      0.005011
      3.32710      4.42105      2.59028        -0.010197      0.002083      0.006130
     -1.52839      7.01692     19.69875        -0.027694     -0.043945      0.042205
     -8.53872      9.61279     19.68646         0.010687      0.000015     -0.004940
     -8.53872      4.42105     19.68646         0.010194      0.001379     -0.005647
     -3.06319      8.09239      3.67661        -0.004783     -0.006257     -0.006684
     -3.06319      2.90066      3.67661        -0.004432     -0.004651     -0.005555
      3.94714      5.49652      3.68890        -0.003374     -0.007028     -0.004459
     -5.48959     10.86672      9.70782        -0.006928     -0.018320      0.009937
     -5.48959      5.67499      9.70782        -0.007176     -0.018028      0.010309
      1.52074      8.27085      9.72011        -0.007387     -0.018002      0.009809
     -2.17494      5.95545     20.81357         0.045013      0.034527     -0.143283
     -9.18071      8.55132     20.78180         0.001212      0.016841     -0.009201
     -2.17038     11.14719     20.79409         0.000851      0.014086     -0.008813
     -1.03114      5.61773     15.69915        -0.013491      0.012091     -0.002736
     -8.04147      8.21360     15.68686        -0.012660      0.012057     -0.004754
     -1.03114     10.80947     15.69915        -0.011487      0.010697     -0.002980
     -4.18048     10.80947      6.57759         0.012103      0.010933      0.006682
     -4.18048      5.61773      6.57759         0.012584      0.011646      0.007472
      2.82984      8.21360      6.58988         0.012499      0.012158      0.008003
     -3.04124     11.14718      1.48265        -0.000717      0.013666      0.005351
     -3.04124      5.95545      1.48265        -0.002985      0.016570      0.004890
      3.96909      8.55132      1.49494         0.009059      0.023852      0.007443
      0.27797      5.67498     12.56892         0.006777     -0.018293     -0.006211
     -6.73236      8.27085     12.55663         0.006898     -0.018026     -0.006520
      0.27797     10.86671     12.56892         0.006665     -0.018015     -0.006023
     -2.14843      8.09239     18.60013         0.011541     -0.021500      0.020574
     -2.14843      2.90066     18.60013         0.003870     -0.000608      0.008345
     -9.15876      5.49653     18.58784         0.004136     -0.005136      0.004690
     -4.59795      6.97151     11.79349         0.019601      0.012514      0.026705
      2.41238      9.56738     11.80578         0.019921      0.012928      0.027438
     -4.59795     12.16325     11.79349         0.020735      0.012483      0.027311
     -4.00287      9.62340     19.66586        -0.066288     -0.000720      0.001101
     -4.00287      4.43167     19.66586        -0.052901      0.002942      0.006964
     -4.00287     14.81513     19.66586        -0.063633     -0.004881     -0.000323
     -2.07863      6.97879      5.82541         0.009962     -0.006899      0.027702
     -2.07863      1.78705      5.82541         0.009308     -0.008744      0.029023
     -2.07863     12.17052      5.82541         0.009130     -0.008200      0.028697
     -6.25698      6.94033      7.53019        -0.016716      0.014706     -0.038104
      0.75335      9.53620      7.54248        -0.015494      0.013929     -0.039693
      0.75335      4.34446      7.54248        -0.015468      0.013817     -0.039408
     -7.16236     12.28280     21.66394         0.037679     -0.017446     -0.059954
     -7.16236      7.09106     21.66394         0.033412     -0.013252     -0.065748
     -0.15203      9.68693     21.67623         0.030980     -0.013887     -0.062377
     -5.13596      9.49413      4.51995        -0.046625      0.006100     -0.072549
      1.87437     12.08999      4.53225        -0.048104      0.005649     -0.073506
      1.87437      6.89826      4.53225        -0.048243      0.006429     -0.072661
     -1.20875      9.62340      2.61088         0.063304     -0.005559      0.002082
     -1.20875      4.43167      2.61088         0.063869     -0.005424      0.000954
     -1.20875     14.81513      2.61088         0.061765     -0.003874     -0.000767
     -3.41641      9.55062      8.75989         0.010649     -0.013270      0.036326
     -3.41641      4.35889      8.75989         0.010102     -0.013468      0.037977
      3.59392      6.95475      8.77219         0.010211     -0.012923      0.035805
     -5.05959      9.68693      0.60051        -0.032049     -0.010878      0.068248
      1.95074     12.28280      0.61281        -0.032315     -0.011547      0.067289
      1.95074      7.09106      0.61281        -0.066856      0.013905      0.118902
      1.04536      6.94033     14.74655         0.016880      0.014800      0.038368
     -5.96497      9.53620     14.73426         0.015897      0.013831      0.037785
     -5.96497      4.34446     14.73426         0.016706      0.014473      0.036801
     -3.13299      6.97878     16.45134        -0.010174     -0.008533     -0.031687
     -3.13299      1.78705     16.45134        -0.009450     -0.008895     -0.029414
     -3.13299     12.17051     16.45134        -0.009559     -0.007745     -0.028393
     -1.79521      9.55063     13.51685        -0.009457     -0.012880     -0.038373
     -1.79521      4.35889     13.51685        -0.010436     -0.013656     -0.037938
     -8.80554      6.95476     13.50456        -0.010010     -0.013311     -0.037693
     -7.08599     12.09000     17.74450         0.047744      0.005888      0.071551
     -7.08599      6.89826     17.74450         0.047634      0.005941      0.072372
     -0.07566      9.49413     17.75679         0.048563      0.009949      0.069412
     -0.61367      6.97151     10.48325        -0.019944      0.013626     -0.029044
     -7.62400      9.56737     10.47096        -0.019966      0.013100     -0.028306
     -0.61367     12.16324     10.48325        -0.019562      0.013389     -0.028474
 -----------------------------------------------------------------------------------
    total drift:                               -0.002055      0.061832     -0.003226
```

## Frequencies at the wave vectors that the supercell holds, in THz

(−0.333, −0.333, −0.333): 0.68 0.76 0.77 0.81 0.93 0.97 1.08 1.10 1.20 1.24 1.30 1.34 1.35 1.40 1.42 1.45 1.48 1.49 1.52 1.56 1.61 1.64 1.70 1.71 1.75 1.84 1.85 1.91 2.09 2.14 2.16 2.25 2.29 2.29 2.39 2.46 2.80 2.87 3.47 3.55 3.82 3.90 4.01 4.05 4.12 4.12 4.53 4.59 4.74 4.74 4.87 4.90 5.00 5.05 5.05 5.16 5.28 5.30 5.39 5.49 5.49 5.61 5.77 5.81 5.95 6.05 14.50 14.55 26.90 26.96 51.10 51.26
